# More states and competing phases in DFT: Y2Ti3Pb3H30

DFT here is VASP in r²SCAN+rVV10.

Y2Ti3H15Pb3, as DFT relaxed it:
P1; a 5.429, b 6.547, c 15.024, α 84.3, β 81.6, γ 71.3
Y 0.194 0.143 0.189
Y 0.209 0.028 0.616
Y 0.392 0.436 0.677
Y 0.822 0.665 0.535
Ti 0.680 0.992 0.312
Ti 0.242 0.847 0.400
Ti 0.753 0.187 0.497
Ti 0.169 0.633 0.225
Ti 0.706 0.499 0.307
Ti 0.234 0.335 0.399
H 0.853 0.928 0.420
H 0.030 0.276 0.515
H 0.414 0.902 0.288
H 0.763 0.170 0.619
H 0.805 0.223 0.261
H 0.082 0.728 0.640
H 0.015 0.940 0.517
H 0.046 0.140 0.394
H 0.309 0.430 0.139
H 0.609 0.053 0.195
H 0.622 0.983 0.555
H 0.426 0.042 0.414
H 0.397 0.273 0.535
H 0.590 0.299 0.392
H 0.051 0.901 0.285
H 0.071 0.406 0.299
H 0.046 0.392 0.643
H 0.418 0.243 0.290
H 0.527 0.720 0.653
H 0.806 0.736 0.258
H 0.371 0.116 0.724
H 0.866 0.448 0.421
H 0.196 0.588 0.460
H 0.297 0.818 0.149
H 0.527 0.555 0.210
H 0.611 0.450 0.546
H 0.322 0.586 0.335
H 0.395 0.796 0.509
H 0.607 0.732 0.387
H 0.922 0.495 0.196
Pb 0.699 0.850 0.793
Pb 0.862 0.909 0.067
Pb 0.254 0.626 0.892
Pb 0.834 0.286 0.832
Pb 0.712 0.448 0.034
Pb 0.347 0.108 0.960
Y has 7 to 10 H at 2.05–2.48 Å; Ti has 8 to 10 H at 1.80–2.16 Å; Pb has 0 to 3 H at 2.28–2.91 Å; Ti–Ti contacts of 2.93–2.99 Å.

The relaxation of Y2Ti3H15Pb3 on the coarser k-mesh, printed by the script:
step   energy/eV  volume/Å³  force/(eV/Å)  pressure/GPa  cycles
   1  -621.15106    486.495        0.3357         1.116      15
   2  -621.19648    495.037        0.3387         0.232      14
   3  -621.26894    499.796        0.1842        -0.324      15
   4  -621.31257    498.159        0.1351        -0.001      13
   5  -621.32227    498.036        0.1563         0.078      13
   6  -621.34997     499.08        0.1008         0.016      13
   7   -621.3716    499.338        0.1012         0.003      13
   8   -621.3836    499.288        0.1139         0.045      13
   9  -621.39021    499.683         0.066        -0.012      14
  10  -621.39237    500.267        0.0387        -0.016      13
  11  -621.22262    500.267        0.2908         0.023      16
  12  -621.20845    490.323         0.267         1.163      15
  13  -621.26333    500.267        0.2651        -0.031      16
  14  -621.24647    490.323         0.244         1.114      15
  15  -621.32287    499.805        0.1493        -0.097      16
  16  -621.33399    495.883        0.0779         0.241      14
  17  -621.34437    497.977        0.1122        -0.076      14
  18  -621.35339    498.615        0.0749        -0.101      14
  19  -621.36377    498.125        0.0552        -0.072      14
  20  -621.37972    496.775        0.1235        -0.021      13
  21  -621.38729    495.976        0.0901         0.079      14
  22  -621.39694    497.069         0.052          0.05      14
  23  -621.40504     498.72        0.0741        -0.114      14
  24  -621.41177    499.128        0.0488         -0.06      14
  25  -621.41475    499.163        0.0643        -0.018      14
  26  -621.41733    499.631        0.0337        -0.003      14

VASP's OSZICAR for Y2Ti3H15Pb3, on the final 7×6×3 k-mesh:
       N       E                     dE             d eps       ncg     rms          rms(c)
DAV:   1    -0.628812356646E+03   -0.62881E+03   -0.14800E+01 39972   0.354E+01    0.169E+01
DAV:   2    -0.637553939804E+03   -0.87416E+01   -0.64094E+01 40800   0.696E+01    0.262E+01
DAV:   3    -0.626183202453E+03    0.11371E+02   -0.25354E+01 38772   0.417E+01    0.130E+01
DAV:   4    -0.622776407867E+03    0.34068E+01   -0.56159E+00 39804   0.944E+00    0.805E+00
DAV:   5    -0.622290698653E+03    0.48571E+00   -0.92909E-01 40248   0.473E+00    0.685E+00
DAV:   6    -0.621637094640E+03    0.65360E+00   -0.56384E-01 39444   0.441E+00    0.380E+00
DAV:   7    -0.621400315547E+03    0.23678E+00   -0.48465E-01 40632   0.416E+00    0.158E+00
DAV:   8    -0.621382879097E+03    0.17436E-01   -0.13539E-01 42852   0.224E+00    0.641E-01
DAV:   9    -0.621392612908E+03   -0.97338E-02   -0.28784E-02 38880   0.141E+00    0.746E-01
DAV:  10    -0.621388661000E+03    0.39519E-02   -0.89031E-03 37860   0.858E-01    0.457E-01
DAV:  11    -0.621387157204E+03    0.15038E-02   -0.12736E-02 39600   0.818E-01    0.205E-01
DAV:  12    -0.621387144802E+03    0.12403E-04   -0.47663E-03 40452   0.418E-01    0.107E-01
DAV:  13    -0.621387088280E+03    0.56522E-04   -0.91021E-04 34848   0.212E-01    0.487E-02
DAV:  14    -0.621387102967E+03   -0.14687E-04   -0.19849E-04 33948   0.878E-02    0.286E-02
DAV:  15    -0.621387104533E+03   -0.15651E-05   -0.85588E-05 28860   0.718E-02
   1 F= -.62138710E+03 E0= -.62136154E+03  d E =-.511309E-01

Y2Ti3H18Pb3, as DFT relaxed it:
P1; a 3.363, b 5.732, c 35.690, α 92.4, β 92.7, γ 107.0
Y 0.771 0.775 0.195
Y 0.072 0.330 0.241
Y 0.359 0.853 0.288
Y 0.808 0.327 0.776
Ti 0.473 0.220 0.155
Ti 0.850 0.570 0.625
Ti 0.314 0.427 0.692
Ti 0.578 0.988 0.660
Ti 0.156 0.625 0.115
Ti 0.059 0.877 0.733
H 0.258 0.717 0.228
H 0.879 0.529 0.720
H 0.266 0.540 0.430
H 0.937 0.979 0.418
H 0.658 0.296 0.366
H 0.554 0.646 0.868
H 0.051 0.575 0.953
H 0.635 0.121 0.836
H 0.891 0.958 0.251
H 0.170 0.056 0.778
H 0.601 0.941 0.754
H 0.256 0.264 0.735
H 0.380 0.434 0.810
H 0.529 0.215 0.271
H 0.172 0.478 0.297
H 0.712 0.597 0.256
H 0.133 0.075 0.684
H 0.296 0.864 0.157
H 0.066 0.050 0.404
H 0.532 0.328 0.350
H 0.283 0.568 0.450
H 0.060 0.573 0.933
H 0.778 0.051 0.829
H 0.607 0.711 0.887
H 0.481 0.786 0.358
H 0.251 0.079 0.902
H 0.501 0.791 0.703
H 0.761 0.348 0.665
H 0.398 0.643 0.647
H 0.951 0.151 0.179
H 0.630 0.548 0.139
H 0.579 0.385 0.201
H 0.247 0.736 0.357
H 0.373 0.202 0.910
H 0.924 0.954 0.319
H 0.998 0.712 0.773
Pb 0.823 0.069 0.003
Pb 0.866 0.069 0.091
Pb 0.586 0.556 0.042
Pb 0.106 0.109 0.597
Pb 0.321 0.589 0.550
Pb 0.033 0.044 0.509
Y has 9 to 11 H at 2.07–2.49 Å; Ti has 3 to 8 H at 1.75–2.10 Å; H–H contacts of 0.75 Å.

The relaxation of Y2Ti3H18Pb3 on the coarser k-mesh, printed by the script:
step   energy/eV  volume/Å³  force/(eV/Å)  pressure/GPa  cycles
   1  -638.67606    672.347        0.2228         0.265      27
   2  -638.67355    662.056        0.2312         0.599      18
   3  -638.72194    666.743        0.0758         0.082      16
   4  -638.72879    662.117         0.061        -0.053      18
   5  -638.72386    661.371        0.4332        -0.124      16
   6  -638.73025    662.538        0.1286        -0.079      16
   7  -638.73346    662.628        0.0767        -0.077      15
   8  -638.73457    661.698        0.0488         -0.09      15
   9  -638.73606    661.515        0.0996        -0.111      16
  10  -638.73989    658.492        0.1417        -0.076      17
  11  -638.74252    656.602        0.2637        -0.018      16
  12  -638.74653    656.433        0.2548        -0.098      14
  13   -638.7172    654.697        1.0935        -0.108      15
  14  -638.74812    653.351        0.2703        -0.088      15
  15  -638.73955    650.731         0.653         0.014      17
  16  -638.75007    652.938        0.3046        -0.024      16
  17  -638.74042    654.497        0.8161        -0.133      16
  18  -638.75239    655.943        0.1994        -0.076      16
  19  -638.75333    656.404        0.2529        -0.121      15
  20  -638.75439    656.209         0.056        -0.074      15
  21  -638.75541    654.876        0.0988        -0.091      15
  22  -638.75618    653.428        0.0282        -0.022      14
  23  -638.75788    653.428        0.1279        -0.032      25
  24  -638.74769    643.558        0.1265         0.301      18
  25  -638.76632    655.539        0.1158        -0.086      17
  26  -638.76583     655.25        0.0668        -0.061      15
  27  -638.76745    656.012        0.0258        -0.082      15

VASP's OSZICAR for Y2Ti3H18Pb3, on the final 10×6×1 k-mesh:
       N       E                     dE             d eps       ncg     rms          rms(c)
DAV:   1    -0.710496113320E+03   -0.71050E+03   -0.19207E+02 23190   0.591E+01    0.503E+01
DAV:   2    -0.799404069618E+03   -0.88908E+02   -0.10999E+03 22635   0.172E+02    0.760E+01
DAV:   3    -0.699211305258E+03    0.10019E+03   -0.39301E+02 22275   0.116E+02    0.398E+01
DAV:   4    -0.664602754654E+03    0.34609E+02   -0.66128E+01 22605   0.340E+01    0.268E+01
DAV:   5    -0.655712445182E+03    0.88903E+01   -0.16883E+01 23490   0.146E+01    0.235E+01
DAV:   6    -0.644463872600E+03    0.11249E+02   -0.10022E+01 21210   0.142E+01    0.143E+01
DAV:   7    -0.639345961270E+03    0.51179E+01   -0.13415E+01 22275   0.116E+01    0.610E+00
DAV:   8    -0.639059436134E+03    0.28653E+00   -0.36952E+00 23835   0.855E+00    0.446E+00
DAV:   9    -0.639096532145E+03   -0.37096E-01   -0.21841E+00 20970   0.644E+00    0.362E+00
DAV:  10    -0.638950299134E+03    0.14623E+00   -0.10630E+00 21435   0.346E+00    0.275E+00
DAV:  11    -0.638965820093E+03   -0.15521E-01   -0.71779E-01 22755   0.305E+00    0.284E+00
DAV:  12    -0.638949889390E+03    0.15931E-01   -0.13273E-01 22095   0.158E+00    0.253E+00
DAV:  13    -0.638847250334E+03    0.10264E+00   -0.13614E-01 22290   0.187E+00    0.117E+00
DAV:  14    -0.638839053484E+03    0.81968E-02   -0.98867E-02 19395   0.133E+00    0.124E+00
DAV:  15    -0.638813250811E+03    0.25803E-01   -0.15016E-01 21405   0.185E+00    0.758E-01
DAV:  16    -0.638807437025E+03    0.58138E-02   -0.32802E-02 22260   0.724E-01    0.593E-01
DAV:  17    -0.638800198335E+03    0.72387E-02   -0.33643E-02 21810   0.917E-01    0.307E-01
DAV:  18    -0.638797905654E+03    0.22927E-02   -0.72471E-03 21300   0.500E-01    0.180E-01
DAV:  19    -0.638797410507E+03    0.49515E-03   -0.20507E-03 19305   0.211E-01    0.139E-01
DAV:  20    -0.638795984042E+03    0.14265E-02   -0.32968E-03 19635   0.269E-01    0.971E-02
DAV:  21    -0.638795902372E+03    0.81669E-04   -0.10678E-03 19215   0.978E-02    0.605E-02
DAV:  22    -0.638795847025E+03    0.55347E-04   -0.18715E-04 18300   0.600E-02    0.446E-02
DAV:  23    -0.638795805586E+03    0.41439E-04   -0.85226E-05 15510   0.445E-02    0.237E-02
DAV:  24    -0.638795791814E+03    0.13772E-04   -0.10786E-04 18330   0.562E-02
   1 F= -.63879579E+03 E0= -.63876747E+03  d E =-.566436E-01

Y2Ti3H18Pb, as DFT relaxed it:
P1; a 5.864, b 6.376, c 11.331, α 92.4, β 90.0, γ 90.0
Y 0.999 0.257 0.150
Y 0.993 0.753 0.318
Y 0.968 0.757 0.650
Y 0.974 0.253 0.819
Ti 0.490 0.279 0.993
Ti 0.477 0.779 0.493
Ti 0.489 0.496 0.239
Ti 0.490 0.965 0.243
Ti 0.479 0.996 0.739
Ti 0.477 0.465 0.743
H 0.219 0.750 0.008
H 0.749 0.313 0.455
H 0.748 0.250 0.508
H 0.218 0.813 0.954
H 0.188 0.460 0.281
H 0.803 0.028 0.245
H 0.779 0.960 0.781
H 0.164 0.527 0.744
H 0.500 0.035 0.900
H 0.562 0.565 0.593
H 0.467 0.535 0.400
H 0.407 0.063 0.093
H 0.638 0.232 0.696
H 0.520 0.738 0.800
H 0.330 0.732 0.195
H 0.789 0.444 0.288
H 0.315 0.231 0.756
H 0.991 0.102 0.638
H 0.652 0.731 0.256
H 0.446 0.238 0.300
H 0.796 0.202 0.988
H 0.171 0.701 0.488
H 0.646 0.927 0.604
H 0.340 0.464 0.897
H 0.322 0.427 0.104
H 0.627 0.964 0.397
H 0.788 0.512 0.739
H 0.178 0.944 0.788
H 0.179 0.012 0.239
H 0.977 0.602 0.138
H 0.180 0.208 0.980
H 0.788 0.709 0.480
H 0.642 0.328 0.132
H 0.326 0.883 0.367
H 0.325 0.828 0.632
H 0.642 0.383 0.867
Pb 0.730 0.722 0.027
Pb 0.238 0.221 0.527
Y has 9 or 10 H at 2.12–2.42 Å; Ti has 8 H at 1.78–1.91 Å; Pb has 1 H at 2.09 Å; H–H contacts of 0.74 Å; Ti–Ti contacts of 2.99 Å.

The relaxation of Y2Ti3H18Pb on the coarser k-mesh, printed by the script:
step   energy/eV  volume/Å³  force/(eV/Å)  pressure/GPa  cycles
   1  -420.55867     418.13        0.1589         0.777      11
   2  -420.56482    426.545        0.2036        -0.465      13
   3  -420.57793    424.907        0.2023        -0.567      12
   4  -420.60722    422.035         0.233         0.018      11
   5  -420.61288    423.127        0.1741         0.037      11
   6  -420.61719    423.528        0.0235        -0.044      11
   7  -420.59327    423.528        0.1024        -0.078      11
   8  -420.55487     415.11        0.1201         1.185      12
   9  -420.59878    422.971        0.0614         0.002      12
  10  -420.60044    423.348        0.0478        -0.115      11
  11  -420.60319    423.227        0.0189        -0.055      12

VASP's OSZICAR for Y2Ti3H18Pb, on the final 4×4×2 k-mesh:
       N       E                     dE             d eps       ncg     rms          rms(c)
DAV:   1    -0.420651047849E+03   -0.42065E+03   -0.40731E+00  8296   0.113E+01    0.214E+00
DAV:   2    -0.420647565399E+03    0.34825E-02   -0.50421E-01 10480   0.710E+00    0.176E+00
DAV:   3    -0.420607819257E+03    0.39746E-01   -0.14907E-01  9616   0.382E+00    0.879E-01
DAV:   4    -0.420603457700E+03    0.43616E-02   -0.28215E-02 10184   0.162E+00    0.642E-01
DAV:   5    -0.420602539154E+03    0.91855E-03   -0.11090E-02 10502   0.750E-01    0.537E-01
DAV:   6    -0.420603031039E+03   -0.49189E-03   -0.25497E-03 10352   0.463E-01    0.482E-01
DAV:   7    -0.420603223133E+03   -0.19209E-03   -0.11256E-03  9742   0.373E-01    0.235E-01
DAV:   8    -0.420603260961E+03   -0.37827E-04   -0.97418E-04 10164   0.286E-01    0.134E-01
DAV:   9    -0.420603176163E+03    0.84797E-04   -0.35323E-04  9188   0.167E-01    0.718E-02
DAV:  10    -0.420603183279E+03   -0.71155E-05   -0.63535E-05  7676   0.477E-02
   1 F= -.42060318E+03 E0= -.42060318E+03  d E =-.246574E-16

YTiH6, as DFT relaxed it:
Pnma; a 9.224, b 4.569, c 6.125, α 90.0, β 90.0, γ 90.0
Y 4c 0.688 0.750 0.897
Ti 4c 0.442 0.250 0.621
H 8d 0.654 0.503 0.207
H 8d 0.603 0.010 0.597
H 4c 0.745 0.750 0.454
H 4c 0.025 0.250 0.608
Y has 11 H at 2.20–2.54 Å; Ti has 8 H at 1.78–1.85 Å; Ti–Ti contacts of 2.92 Å.

The relaxation of YTiH6 on the coarser k-mesh, printed by the script:
step   energy/eV  volume/Å³  force/(eV/Å)  pressure/GPa  cycles
   1  -238.84997    253.555        0.1167         1.222      13
   2  -238.87451    258.657         0.099        -0.513      11
   3  -238.88673    257.985        0.0413          0.06      11
   4  -238.88799    258.125        0.0036         0.019      11

VASP's OSZICAR for YTiH6, on the final 5×4×3 k-mesh:
       N       E                     dE             d eps       ncg     rms          rms(c)
DAV:   1    -0.238887611919E+03   -0.23889E+03   -0.33350E+00  5488   0.132E+01    0.221E+00
DAV:   2    -0.238833822712E+03    0.53789E-01   -0.25573E-01  5984   0.649E+00    0.116E+00
DAV:   3    -0.238815359521E+03    0.18463E-01   -0.43956E-02  6232   0.202E+00    0.525E-01
DAV:   4    -0.238812477193E+03    0.28823E-02   -0.19793E-02  6400   0.891E-01    0.599E-01
DAV:   5    -0.238812619367E+03   -0.14217E-03   -0.12950E-03  6272   0.228E-01    0.658E-01
DAV:   6    -0.238813433963E+03   -0.81460E-03   -0.12329E-03  6160   0.341E-01    0.815E-01
DAV:   7    -0.238813768376E+03   -0.33441E-03   -0.66261E-04  5880   0.149E-01    0.140E+00
DAV:   8    -0.238819940062E+03   -0.61717E-02   -0.70377E-03  6024   0.713E-01    0.322E+00
DAV:   9    -0.238814329263E+03    0.56108E-02   -0.41940E-03  5944   0.610E-01    0.164E+00
DAV:  10    -0.238813151837E+03    0.11774E-02   -0.30452E-03  6320   0.318E-01    0.730E-01
DAV:  11    -0.238812963652E+03    0.18819E-03   -0.30351E-04  6376   0.119E-01    0.506E-01
DAV:  12    -0.238812799307E+03    0.16435E-03   -0.42861E-04  6280   0.166E-01    0.335E-02
DAV:  13    -0.238812820326E+03   -0.21020E-04   -0.12109E-04  6008   0.578E-02    0.103E-01
DAV:  14    -0.238812816289E+03    0.40377E-05   -0.30920E-06  3032   0.225E-02
   1 F= -.23881282E+03 E0= -.23881281E+03  d E =-.363688E-05

Y3Ti2H17, as DFT relaxed it:
P-421m; a 6.511, b 6.511, c 8.671, α 90.0, β 90.0, γ 90.0
Y 4e 0.770 0.270 0.365
Y 2a 0.000 0.000 0.000
Ti 4e 0.713 0.787 0.258
H 4e 0.133 0.367 0.396
H 8f 0.763 0.025 0.809
H 8f 0.313 0.560 0.585
H 4e 0.287 0.213 0.046
H 8f 0.720 0.532 0.814
H 2c 0.000 0.500 0.686
Y has 12 H at 2.17–2.53 Å; Ti has 9 H at 1.77–2.02 Å.

The relaxation of Y3Ti2H17 on the coarser k-mesh, printed by the script:
step   energy/eV  volume/Å³  force/(eV/Å)  pressure/GPa  cycles
   1   -319.8392    361.112        0.0669         1.253      12
   2  -319.86766    368.382        0.0631         -0.33      11
   3  -319.87199    367.574        0.0082        -0.053      10

VASP's OSZICAR for Y3Ti2H17, on the final 4×4×3 k-mesh:
       N       E                     dE             d eps       ncg     rms          rms(c)
DAV:   1    -0.320028971639E+03   -0.32003E+03   -0.43222E+00  4776   0.121E+01    0.280E+00
DAV:   2    -0.319960658040E+03    0.68314E-01   -0.34777E-01  5104   0.656E+00    0.174E+00
DAV:   3    -0.319929511708E+03    0.31146E-01   -0.68962E-02  5312   0.257E+00    0.691E-01
DAV:   4    -0.319924932211E+03    0.45795E-02   -0.30271E-02  5504   0.835E-01    0.781E-01
DAV:   5    -0.319925136561E+03   -0.20435E-03   -0.19797E-03  5376   0.263E-01    0.717E-01
DAV:   6    -0.319926117196E+03   -0.98063E-03   -0.13471E-03  5368   0.305E-01    0.305E-01
DAV:   7    -0.319925465080E+03    0.65212E-03   -0.70553E-04  5440   0.265E-01    0.461E-01
DAV:   8    -0.319925437320E+03    0.27760E-04   -0.25683E-04  4712   0.565E-02    0.298E-01
DAV:   9    -0.319925435334E+03    0.19858E-05   -0.53957E-06  2664   0.228E-02
   1 F= -.31992544E+03 E0= -.31992544E+03  d E =-.409995E-21

TiH2, as DFT relaxed it:
I4/mmm; a 3.187, b 3.187, c 4.167, α 90.0, β 90.0, γ 90.0
Ti 2a 0.000 0.000 0.000
H 4d 0.500 0.000 0.250
Ti has 8 H at 1.90 Å.

The relaxation of TiH2 on the coarser k-mesh, printed by the script:
step  energy/eV  volume/Å³  force/(eV/Å)  pressure/GPa  cycles
   1  -23.42497      21.57             0        -2.792       7
   2  -23.42082     20.906             0         1.291       8
   3  -23.42722     21.002             0         1.273       8
   4  -23.42872     21.159             0        -0.026       8

VASP's OSZICAR for TiH2, on the final 13×13×15 k-mesh:
       N       E                     dE             d eps       ncg     rms          rms(c)
DAV:   1    -0.234324382604E+02   -0.23432E+02   -0.23326E-01 41348   0.600E+00    0.445E-01
DAV:   2    -0.234315134297E+02    0.92483E-03   -0.40146E-03 43944   0.145E+00    0.192E-01
DAV:   3    -0.234318107659E+02   -0.29734E-03   -0.46030E-04 42288   0.194E-01    0.101E-01
DAV:   4    -0.234320189785E+02   -0.20821E-03   -0.21056E-04 42688   0.139E-01    0.143E-02
DAV:   5    -0.234320236631E+02   -0.46846E-05   -0.79517E-06 43096   0.446E-02    0.567E-03
DAV:   6    -0.234320244736E+02   -0.81057E-06   -0.42416E-07 24936   0.128E-02
   1 F= -.23432024E+02 E0= -.23429687E+02  d E =-.467545E-02

Further known sources of error: the mesh of k-points or wave vectors.
